# Inelastic neutron scattering: CsRbZn3AuH9, polymorph S36

The nominal charges in CsRbZn3AuH9 are Cs +1, Rb +1, Zn +2, Au +1 and H -1.

Inelastic neutron scattering of polymorph S36: peaks of a powder's coherent one-phonon spectrum at 20 K, from the learned potential's phonons, averaged over Q from 2 to 10 1/Å
A peak is a bin, 1.29 meV wide, that stands over three combined standard errors above the dip between it and any higher one. The search starts after the first bin that lies wholly above 0.1 THz, and at most the ten highest are listed.
| Energy (meV) | THz | S (fm² per meV and atom) | Standard error of S over ten batches of directions |
| --- | --- | --- | --- |
| 3.2 | 0.78 | 0.1963 | ±0.0038 |
| 5.8 | 1.40 | 0.1619 | ±0.0016 |
| 16.1 | 3.90 | 0.0496 | ±0.0009 |
| 23.9 | 5.77 | 0.0576 | ±0.0006 |
| 36.8 | 8.90 | 0.0412 | ±0.0005 |
| 42.0 | 10.14 | 0.0414 | ±0.0006 |
| 53.6 | 12.95 | 0.0313 | ±0.0009 |
| 76.8 | 18.57 | 0.0322 | ±0.0006 |
| 79.4 | 19.20 | 0.0324 | ±0.0003 |
| 82.0 | 19.82 | 0.0319 | ±0.0005 |

Limits and warnings
The bars cover the sampling alone. Incoherent scattering, absorption, scattering by several phonons and the modes' widths are left out, as is which Q and E an instrument can reach.
For these phonons DFT's structure of S36 was relaxed afresh in the learned potential, which changed it by 0.4% in volume and up to 0.46 Å in an atom's place. The phonons are those of the result, which can differ from the search's structure too.
In S36 80% of the rms force at 100 K isn't harmonic, so its values at that temperature and above are rough.
No separate long-range electric term is added to the phonons, so the splitting of longitudinal from transverse optical modes is missing at Γ and rough near it.
Ordinary hydrogen scatters mostly incoherently, so a measured spectrum would follow its own motion instead.

Wall time and hardware
The phonons, the pair distributions and the neutron spectra together, in the learned potential, for S36 (60 atoms in the cell): 42 s on one H100 and 20 CPU cores, both shared with up to five other calculations.
